# A search for the first reaction for S42: BeXe5Cl12

Its self-consistent runs, the preliminary ones and those for corrections included. Energies and band edges depend on the cutoff and k-points, and different programs and functionals share no zero
| Program | Functional | Cutoff (eV) | Cell | Å³/atom | k-points | Energy (eV) | Pressure (GPa) | Largest force (eV/Å) |
| --- | --- | --- | --- | --- | --- | --- | --- | --- |
| VASP | r2scan+rvv10 (spin) | 500 | Cl4 | 29.159 | 15 | −23.65406 |  | 0.0891 |
| VASP | r2scan+rvv10 | 600 | Cl4 | 25.712 | 12 | −23.71812 | 0.001 | 0.0038 |
| VASP | r2scan+rvv10 | 600 | Cl4 | 25.576 | 12 | −23.72197 | 0.000 | 0.0074 |
| VASP | r2scan+rvv10 | 600 | Cl4 | 25.576 | 42 | −23.72262 | 0.094 | 0.0053 |
| VASP | r2scan+rvv10 (spin) | 500 | Xe4 | 72.610 | 8 | −93.58586 |  | 0.0000 |
| VASP | r2scan+rvv10 | 600 | Xe4 | 57.810 | 4 | −93.69033 | −0.002 | 0.0000 |
| VASP | r2scan+rvv10 | 600 | Xe4 | 57.743 | 8 | −93.69119 | −0.000 | 0.0000 |
| VASP | r2scan+rvv10 | 600 | Xe4 | 57.743 | 16 | −93.69341 | −0.006 | 0.0000 |
| VASP | r2scan+rvv10 (spin) | 500 | Be16Cl32 | 22.928 | 3 | −333.86144 |  | 0.0519 |
| VASP | r2scan+rvv10 | 600 | Be16Cl32 | 20.642 | 3 | −334.30122 | 0.039 | 0.0024 |
| VASP | r2scan+rvv10 | 600 | Be16Cl32 | 20.642 | 6 | −334.31530 | 0.113 | 0.0027 |
| VASP | r2scan+rvv10 (spin) | 500 | H2Cl2 | 20.032 | 18 | −20.77009 |  | 0.0315 |
| VASP | r2scan+rvv10 | 600 | H2Cl2 | 17.994 | 12 | −20.79738 | 0.004 | 0.0020 |
| VASP | r2scan+rvv10 | 600 | H2Cl2 | 17.994 | 62 | −20.79758 | 0.026 | 0.0016 |
| VASP | r2scan+rvv10 | 600 | Cl1H1 | 975.000 | 1 | −10.09777 | −0.000 | 0.0006 |
| VASP | r2scan+rvv10 | 600 | Cl1H1 | 975.000 | 1 | −10.09776 | −0.000 | 0.0006 |
